# A pull to the peak of the stress for S41: Zr5Se4Xe12N24Cl12

Its self-consistent runs, the preliminary ones and those for corrections included. Energies and band edges depend on the cutoff and k-points, and different programs and functionals share no zero. A gap that is reported also takes in k-points off these meshes
| Program | Functional | Cutoff (eV) | Cell | Å³/atom | k-points | Energy (eV) | Band edges on its mesh (eV) | Pressure (GPa) | Largest force (eV/Å) |
| --- | --- | --- | --- | --- | --- | --- | --- | --- | --- |
| Our DFT code | r2scan+rvv10 | 500 | Zr5N24Xe12Se4Cl12 | 31.596 | 6 | −130077.03148 | 0.2071 2.3525 | −0.000 | 0.0001 |
| Our DFT code | r2scan+rvv10 | 500 | Zr5N24Xe12Se4Cl12 | 31.596 | 18 | −130077.03151 | 0.2247 2.3520 | −0.000 | 0.0002 |
| Our DFT code | r2scan+rvv10 | 500 | Zr5N24Xe12Se4Cl12 | 31.734 | 7 | −130077.02683 | 0.1709 2.3409 | −0.005 | 0.0007 |
| Our DFT code | r2scan+rvv10 | 500 | Zr5N24Xe12Se4Cl12 | 32.052 | 7 | −130077.02211 | 0.1006 2.2820 | −0.084 | 0.0005 |
| Our DFT code | r2scan+rvv10 | 500 | Zr5N24Xe12Se4Cl12 | 32.052 | 7 | −130077.02346 | 0.0932 2.2657 | −0.058 | 0.0006 |
| Our DFT code | r2scan+rvv10 | 500 | Zr5N24Xe12Se4Cl12 | 31.732 | 7 | −130077.02410 | 0.1648 2.3319 | −0.008 | 0.0001 |
| Our DFT code | r2scan+rvv10 | 500 | Zr5N24Xe12Se4Cl12 | 31.732 | 7 | −130077.02629 | 0.1732 2.3427 | −0.002 | 0.0003 |
| Our DFT code | r2scan+rvv10 | 500 | Zr5N24Xe12Se4Cl12 | 31.732 | 7 | −130077.02526 | 0.1667 2.3411 | −0.005 | 0.0004 |
| Our DFT code | r2scan+rvv10 | 500 | Zr5N24Xe12Se4Cl12 | 31.784 | 7 | −130077.02762 | 0.1622 2.3325 | −0.022 | 0.0002 |
| Our DFT code | r2scan+rvv10 | 500 | Zr5N24Xe12Se4Cl12 | 31.795 | 7 | −130077.02766 | 0.1588 2.3296 | −0.023 | 0.0003 |
| Our DFT code | r2scan+rvv10 | 500 | Zr5N24Xe12Se4Cl12 | 32.374 | 7 | −130076.98059 | 0.0218 2.1984 | −0.065 | 0.0002 |
| Our DFT code | r2scan+rvv10 | 500 | Zr5N24Xe12Se4Cl12 | 32.451 | 7 | −130076.98140 | 0.0039 2.1786 | −0.073 | 0.0009 |
| Our DFT code | r2scan+rvv10 | 500 | Zr5N24Xe12Se4Cl12 | 32.425 | 7 | −130076.98152 | 0.0109 2.1852 | −0.069 | 0.0006 |
| Our DFT code | r2scan+rvv10 | 500 | Zr5N24Xe12Se4Cl12 | 33.227 | 7 | −130076.85463 | −0.1713 2.0043 | −0.093 | 0.0003 |
| Our DFT code | r2scan+rvv10 | 500 | Zr5N24Xe12Se4Cl12 | 33.393 | 7 | −130076.85648 | −0.2104 1.9674 | −0.115 | 0.0004 |
| Our DFT code | r2scan+rvv10 | 500 | Zr5N24Xe12Se4Cl12 | 33.550 | 7 | −130076.85988 | −0.2585 1.9303 | −0.132 | 0.0002 |
| Our DFT code | r2scan+rvv10 | 500 | Zr5N24Xe12Se4Cl12 | 33.665 | 7 | −130076.86484 | −0.2879 1.9051 | −0.154 | 0.0008 |
| Our DFT code | r2scan+rvv10 | 500 | Zr5N24Xe12Se4Cl12 | 33.663 | 7 | −130076.87191 | −0.2838 1.9105 | −0.160 | 0.0008 |
| Our DFT code | r2scan+rvv10 | 500 | Zr5N24Xe12Se4Cl12 | 33.403 | 7 | −130076.88488 | −0.2050 1.9862 | −0.132 | 0.0010 |
| Our DFT code | r2scan+rvv10 | 500 | Zr5N24Xe12Se4Cl12 | 33.395 | 7 | −130076.89645 | −0.2038 1.9859 | −0.140 | 0.0007 |
| Our DFT code | r2scan+rvv10 | 500 | Zr5N24Xe12Se4Cl12 | 33.359 | 7 | −130076.90071 | −0.1985 1.9881 | −0.134 | 0.0002 |
| Our DFT code | r2scan+rvv10 | 500 | Zr5N24Xe12Se4Cl12 | 33.178 | 7 | −130076.90691 | −0.1587 2.0207 | −0.108 | 0.0002 |
| Our DFT code | r2scan+rvv10 | 500 | Zr5N24Xe12Se4Cl12 | 33.151 | 7 | −130076.90814 | −0.1515 2.0271 | −0.106 | 0.0004 |
| Our DFT code | r2scan+rvv10 | 500 | Zr5N24Xe12Se4Cl12 | 33.450 | 7 | −130076.82096 | −0.2302 1.9569 | −0.117 | 0.0004 |
| Our DFT code | r2scan+rvv10 | 500 | Zr5N24Xe12Se4Cl12 | 33.223 | 7 | −130076.87233 | −0.1759 2.0071 | −0.121 | 0.0006 |
| Our DFT code | r2scan+rvv10 | 500 | Zr5N24Xe12Se4Cl12 | 32.987 | 7 | −130076.90554 | −0.1228 2.0524 | −0.105 | 0.0011 |
| Our DFT code | r2scan+rvv10 | 500 | Zr5N24Xe12Se4Cl12 | 32.700 | 7 | −130076.92486 | −0.0612 2.1043 | −0.070 | 0.0012 |
| Our DFT code | r2scan+rvv10 | 500 | Zr5N24Xe12Se4Cl12 | 32.661 | 7 | −130076.92523 | −0.0547 2.1096 | −0.066 | 0.0004 |
| Our DFT code | r2scan+rvv10 | 500 | Zr5N24Xe12Se4Cl12 | 32.638 | 7 | −130076.92526 | −0.0499 2.1140 | −0.063 | 0.0005 |
| Our DFT code | r2scan+rvv10 | 500 | Zr5N24Xe12Se4Cl12 | 32.842 | 7 | −130076.93854 | −0.0858 2.0923 | −0.088 | 0.0002 |
| Our DFT code | r2scan+rvv10 | 500 | Zr5N24Xe12Se4Cl12 | 32.774 | 7 | −130076.95862 | −0.0741 2.1059 | −0.088 | 0.0007 |
| Our DFT code | r2scan+rvv10 | 500 | Zr5N24Xe12Se4Cl12 | 32.644 | 7 | −130076.97240 | −0.0365 2.1394 | −0.081 | 0.0009 |
| Our DFT code | r2scan+rvv10 | 500 | Zr5N24Xe12Se4Cl12 | 32.670 | 7 | −130076.97325 | −0.0407 2.1359 | −0.086 | 0.0018 |
| Our DFT code | r2scan+rvv10 | 500 | Zr5N24Xe12Se4Cl12 | 33.354 | 7 | −130076.83852 | −0.1898 1.9893 | −0.091 | 0.0003 |
| Our DFT code | r2scan+rvv10 | 500 | Zr5N24Xe12Se4Cl12 | 33.451 | 7 | −130076.84220 | −0.2147 1.9640 | −0.099 | 0.0002 |
| Our DFT code | r2scan+rvv10 | 500 | Zr5N24Xe12Se4Cl12 | 33.407 | 7 | −130076.84749 | −0.2066 1.9736 | −0.093 | 0.0004 |
| Our DFT code | r2scan+rvv10 | 500 | Zr5N24Xe12Se4Cl12 | 33.277 | 7 | −130076.85257 | −0.1828 1.9947 | −0.089 | 0.0004 |
| Our DFT code | r2scan+rvv10 | 500 | Zr5N24Xe12Se4Cl12 | 33.266 | 7 | −130076.85663 | −0.1785 1.9989 | −0.090 | 0.0004 |
| Our DFT code | r2scan+rvv10 | 500 | Zr5N24Xe12Se4Cl12 | 33.013 | 7 | −130076.90217 | −0.1373 2.0369 | −0.097 | 0.0003 |
| Our DFT code | r2scan+rvv10 | 500 | Zr5N24Xe12Se4Cl12 | 32.687 | 7 | −130076.91701 | −0.0575 2.1097 | −0.069 | 0.0003 |
| Our DFT code | r2scan+rvv10 | 500 | Zr5N24Xe12Se4Cl12 | 32.613 | 7 | −130076.94163 | −0.0313 2.1371 | −0.063 | 0.0003 |
| Our DFT code | r2scan+rvv10 | 500 | Zr5N24Xe12Se4Cl12 | 32.676 | 7 | −130076.94737 | −0.0495 2.1233 | −0.067 | 0.0004 |
| Our DFT code | r2scan+rvv10 | 500 | Zr5N24Xe12Se4Cl12 | 32.640 | 7 | −130076.94866 | −0.0361 2.1376 | −0.054 | 0.0002 |
| Our DFT code | r2scan+rvv10 | 500 | Zr5N24Xe12Se4Cl12 | 32.660 | 7 | −130076.95195 | −0.0424 2.1303 | −0.066 | 0.0010 |
| Our DFT code | r2scan+rvv10 | 500 | Zr5N24Xe12Se4Cl12 | 32.912 | 7 | −130076.94251 | −0.0965 2.0810 | −0.098 | 0.0002 |
| Our DFT code | r2scan+rvv10 | 500 | Zr5N24Xe12Se4Cl12 | 33.389 | 7 | −130076.87407 | −0.2076 1.9731 | −0.104 | 0.0009 |
| Our DFT code | r2scan+rvv10 | 500 | Zr5N24Xe12Se4Cl12 | 33.364 | 7 | −130076.87239 | −0.2038 1.9753 | −0.095 | 0.0003 |
| Our DFT code | r2scan+rvv10 | 500 | Zr5N24Xe12Se4Cl12 | 33.337 | 7 | −130076.87472 | −0.1972 1.9819 | −0.094 | 0.0002 |
| Our DFT code | r2scan+rvv10 | 500 | Zr5N24Xe12Se4Cl12 | 33.319 | 7 | −130076.87520 | −0.1932 1.9856 | −0.092 | 0.0014 |
| Our DFT code | r2scan+rvv10 | 500 | Zr5N24Xe12Se4Cl12 | 33.300 | 7 | −130076.87598 | −0.1887 1.9899 | −0.092 | 0.0004 |
